# More states and competing phases in DFT: K2Na2Ca10Ag3HgCl28

DFT here is VASP in r²SCAN+rVV10.

S2, as DFT relaxed it:
P1; a 6.537, b 7.539, c 24.471, α 85.6, β 89.3, γ 90.0
K 0.082 0.461 0.547
K 0.068 0.375 0.259
Na 0.005 0.098 0.428
Na 0.020 0.732 0.353
Ca 0.527 0.610 0.429
Ca 0.030 0.823 0.141
Ca 0.529 0.329 0.142
Ca 0.541 0.403 0.865
Ca 0.036 0.908 0.866
Ca 0.552 0.121 0.723
Ca 0.038 0.625 0.729
Ca 0.485 0.886 0.262
Ca 0.533 0.049 0.002
Ca 0.039 0.547 0.001
Ag 0.596 0.543 0.629
Ag 0.519 0.239 0.355
Ag 0.079 0.977 0.596
Hg 0.441 0.998 0.536
Cl 0.177 0.770 0.457
Cl 0.341 0.293 0.455
Cl 0.834 0.118 0.530
Cl 0.670 0.651 0.529
Cl 0.275 0.632 0.910
Cl 0.298 0.133 0.912
Cl 0.726 0.041 0.101
Cl 0.854 0.527 0.103
Cl 0.348 0.225 0.632
Cl 0.248 0.694 0.635
Cl 0.844 0.418 0.385
Cl 0.688 0.913 0.376
Cl 0.767 0.145 0.819
Cl 0.807 0.651 0.821
Cl 0.358 0.628 0.182
Cl 0.234 0.091 0.181
Cl 0.242 0.821 0.044
Cl 0.327 0.325 0.046
Cl 0.781 0.317 0.956
Cl 0.792 0.817 0.957
Cl 0.259 0.894 0.771
Cl 0.336 0.394 0.770
Cl 0.660 0.217 0.244
Cl 0.862 0.745 0.242
Cl 0.203 0.048 0.326
Cl 0.371 0.583 0.324
Cl 0.853 0.354 0.681
Cl 0.773 0.865 0.675
K has 7 Cl at 2.96–3.63 Å; Na has 6 Cl at 2.64–2.91 Å; Ca has 6 or 7 Cl at 2.67–3.13 Å; Ag has 4 to 6 Cl at 2.47–2.99 Å; Hg has 5 Cl at 2.72–3.21 Å.

The relaxation of S2 on the coarser k-mesh, printed by the script:
step   energy/eV  volume/Å³  force/(eV/Å)  pressure/GPa  cycles
   1  -510.41476   1210.774        0.2207         0.032      26
   2  -510.39199   1186.715        0.2285         0.649      25
   3  -510.43868   1203.391        0.0499         0.078      14
   4  -510.44183   1200.623        0.0992         0.029      10
   5  -510.43549   1197.327        0.1247         0.139      14
   6  -510.44379   1200.707        0.0581         0.108      12
   7  -510.44574    1204.01        0.0179         0.025      12
   8  -510.42058    1204.01        0.1388         0.005      11
   9  -510.37083   1228.248        0.1571        -0.563      11
  10  -510.43722   1202.237        0.0216         0.087      13

VASP's OSZICAR for S2, on the final 5×5×2 k-mesh:
       N       E                     dE             d eps       ncg     rms          rms(c)
DAV:   1    -0.510434721675E+03   -0.51043E+03   -0.97206E+00 18184   0.132E+01    0.463E+00
DAV:   2    -0.510451814225E+03   -0.17093E-01   -0.75164E-01 22824   0.421E+00    0.313E+00
DAV:   3    -0.510447543872E+03    0.42704E-02   -0.70730E-02 23528   0.145E+00    0.202E+00
DAV:   4    -0.510445706222E+03    0.18376E-02   -0.23346E-02 21968   0.107E+00    0.575E-01
DAV:   5    -0.510445561818E+03    0.14440E-03   -0.76606E-03 20144   0.491E-01    0.191E-01
DAV:   6    -0.510445452995E+03    0.10882E-03   -0.16746E-03 23352   0.260E-01    0.144E-01
DAV:   7    -0.510445349658E+03    0.10334E-03   -0.43665E-04 17664   0.101E-01    0.464E-02
DAV:   8    -0.510445332831E+03    0.16827E-04   -0.61143E-05 15128   0.349E-02    0.182E-02
DAV:   9    -0.510445321119E+03    0.11713E-04   -0.13994E-05 10960   0.238E-02
   1 F= -.51044532E+03 E0= -.51043723E+03  d E =-.161903E-01

S3, as DFT relaxed it:
P1; a 6.519, b 7.528, c 24.564, α 94.7, β 90.1, γ 90.4
K 0.529 0.985 0.454
K 0.927 0.376 0.738
Na 0.449 0.233 0.648
Na 0.954 0.100 0.572
Ca 0.430 0.603 0.570
Ca 0.972 0.821 0.860
Ca 0.471 0.325 0.858
Ca 0.468 0.410 0.135
Ca 0.973 0.904 0.135
Ca 0.467 0.126 0.271
Ca 0.980 0.625 0.278
Ca 0.514 0.876 0.741
Ca 0.476 0.049 0.999
Ca 0.969 0.548 0.999
Ag 0.499 0.491 0.399
Ag 0.030 0.047 0.373
Ag 0.946 0.727 0.641
Hg 0.875 0.470 0.462
Cl 0.773 0.776 0.540
Cl 0.603 0.282 0.547
Cl 0.099 0.159 0.472
Cl 0.273 0.647 0.470
Cl 0.731 0.633 0.088
Cl 0.709 0.134 0.090
Cl 0.276 0.041 0.901
Cl 0.153 0.529 0.898
Cl 0.681 0.202 0.362
Cl 0.783 0.726 0.371
Cl 0.118 0.416 0.617
Cl 0.282 0.911 0.621
Cl 0.237 0.152 0.180
Cl 0.198 0.647 0.181
Cl 0.644 0.621 0.817
Cl 0.767 0.089 0.819
Cl 0.761 0.820 0.955
Cl 0.681 0.321 0.953
Cl 0.229 0.319 0.044
Cl 0.216 0.818 0.044
Cl 0.766 0.895 0.230
Cl 0.690 0.397 0.228
Cl 0.333 0.208 0.756
Cl 0.134 0.744 0.759
Cl 0.776 0.042 0.675
Cl 0.599 0.574 0.674
Cl 0.202 0.369 0.324
Cl 0.284 0.856 0.319
K has 6 or 7 Cl at 2.99–3.27 Å; Na has 6 Cl at 2.68–2.89 Å; Ca has 6 Cl at 2.67–2.91 Å; Ag has 4 to 6 Cl at 2.51–3.14 Å; Hg has 6 Cl at 2.80–3.28 Å.

The relaxation of S3 on the coarser k-mesh, printed by the script:
step   energy/eV  volume/Å³  force/(eV/Å)  pressure/GPa  cycles
   1  -510.40529   1210.515        0.1448          0.03      26
   2  -510.38605   1186.455        0.1607         0.623      19
   3  -510.42746    1203.17        0.0743         0.067      14
   4  -510.42948   1201.009        0.0583         0.083      12
   5   -510.4319   1201.497        0.0133         0.088      13

VASP's OSZICAR for S3, on the final 4×3×1 k-mesh:
       N       E                     dE             d eps       ncg     rms          rms(c)
DAV:   1     0.693904359427E+04    0.69390E+04   -0.19109E+05  7672   0.170E+03
DAV:   2     0.751523681487E+03   -0.61875E+04   -0.59739E+04 10040   0.772E+02
DAV:   3    -0.513602874423E+03   -0.12651E+04   -0.12180E+04 12026   0.369E+02
DAV:   4    -0.654618370866E+03   -0.14102E+03   -0.13708E+03 11720   0.145E+02
DAV:   5    -0.668265830252E+03   -0.13647E+02   -0.13392E+02 12096   0.418E+01
DAV:   6    -0.670026232739E+03   -0.17604E+01   -0.17281E+01 11976   0.136E+01    0.401E+01
DAV:   7    -0.518759207586E+03    0.15127E+03   -0.71636E+01  9904   0.374E+01    0.273E+01
DAV:   8    -0.512460324785E+03    0.62989E+01   -0.16914E+01 12768   0.140E+01    0.246E+01
DAV:   9    -0.509984613959E+03    0.24757E+01   -0.13306E+01 11440   0.108E+01    0.175E+01
DAV:  10    -0.510563716165E+03   -0.57910E+00   -0.34566E+00 11176   0.765E+00    0.578E+00
DAV:  11    -0.510439379690E+03    0.12434E+00   -0.79610E-01 12568   0.512E+00    0.167E+00
DAV:  12    -0.510449167329E+03   -0.97876E-02   -0.15844E-01 11200   0.149E+00    0.985E-01
DAV:  13    -0.510448896716E+03    0.27061E-03   -0.20254E-02 12184   0.102E+00    0.633E-01
DAV:  14    -0.510449762449E+03   -0.86573E-03   -0.13973E-02 10944   0.596E-01    0.265E-01
DAV:  15    -0.510449227331E+03    0.53512E-03   -0.39611E-03 11440   0.338E-01    0.196E-01
DAV:  16    -0.510448501489E+03    0.72584E-03   -0.16854E-03 11600   0.235E-01    0.127E-01
DAV:  17    -0.510448116384E+03    0.38510E-03   -0.14187E-03 11640   0.137E-01    0.763E-02
DAV:  18    -0.510447925718E+03    0.19067E-03   -0.50400E-04 11160   0.907E-02    0.581E-02
DAV:  19    -0.510447723182E+03    0.20254E-03   -0.63697E-05  7952   0.728E-02    0.345E-02
DAV:  20    -0.510447529572E+03    0.19361E-03   -0.18797E-04 10384   0.102E-01    0.238E-02
DAV:  21    -0.510447467045E+03    0.62527E-04   -0.33069E-04 10384   0.791E-02    0.270E-02
DAV:  22    -0.510447499487E+03   -0.32442E-04   -0.32329E-04  9064   0.456E-02    0.264E-02
DAV:  23    -0.510447493580E+03    0.59073E-05   -0.87135E-06  5632   0.210E-02
   1 F= -.51044749E+03 E0= -.51044749E+03  d E =-.202489E-09  mag=     0.9989

S5, as DFT relaxed it:
P1; a 8.750, b 11.903, c 12.105, α 106.3, β 95.0, γ 99.8
K 0.200 0.264 0.013
K 0.938 0.508 0.009
Na 0.436 0.993 0.989
Na 0.301 0.760 0.232
Ca 0.404 0.254 0.379
Ca 0.950 0.875 0.808
Ca 0.032 0.001 0.224
Ca 0.764 0.512 0.607
Ca 0.728 0.130 0.783
Ca 0.894 0.751 0.380
Ca 0.457 0.375 0.798
Ca 0.255 0.009 0.606
Ca 0.235 0.634 0.782
Ca 0.799 0.268 0.229
Ag 0.659 0.009 0.384
Ag 0.187 0.539 0.399
Ag 0.530 0.512 0.237
Hg 0.651 0.732 0.023
Cl 0.016 0.080 0.746
Cl 0.119 0.001 0.018
Cl 0.430 0.157 0.837
Cl 0.730 0.024 0.179
Cl 0.349 0.764 0.009
Cl 0.716 0.272 0.444
Cl 0.845 0.509 0.297
Cl 0.747 0.350 0.745
Cl 0.489 0.494 0.448
Cl 0.313 0.238 0.582
Cl 0.562 0.003 0.576
Cl 0.985 0.762 0.170
Cl 0.185 0.431 0.851
Cl 0.102 0.247 0.287
Cl 0.523 0.582 0.744
Cl 0.585 0.490 0.021
Cl 0.937 0.654 0.832
Cl 0.228 0.516 0.188
Cl 0.849 0.251 0.010
Cl 0.205 0.780 0.448
Cl 0.337 0.011 0.304
Cl 0.244 0.854 0.749
Cl 0.976 0.996 0.444
Cl 0.815 0.741 0.587
Cl 0.070 0.501 0.572
Cl 0.488 0.242 0.163
Cl 0.676 0.933 0.859
Cl 0.608 0.761 0.286
K has 7 or 8 Cl at 3.04–3.55 Å; Na has 6 or 7 Cl at 2.70–3.19 Å; Ca has 6 or 7 Cl at 2.67–2.97 Å; Ag has 4 or 6 Cl at 2.53–3.04 Å; Hg has 4 Cl at 2.73–3.19 Å.

The relaxation of S5 on the coarser k-mesh, printed by the script:
step   energy/eV  volume/Å³  force/(eV/Å)  pressure/GPa  cycles
   1  -510.39997   1187.436        0.1026         0.024      22
   2  -510.38156   1163.845        0.1485         0.631      27
   3   -510.4198    1179.94        0.0145         0.067      15

VASP's OSZICAR for S5, on the final 3×2×2 k-mesh:
       N       E                     dE             d eps       ncg     rms          rms(c)
DAV:   1     0.696680903177E+04    0.69668E+04   -0.19097E+05  8752   0.171E+03
DAV:   2     0.745803528729E+03   -0.62210E+04   -0.60109E+04 11464   0.774E+02
DAV:   3    -0.515472254869E+03   -0.12613E+04   -0.12169E+04 13752   0.369E+02
DAV:   4    -0.655508125389E+03   -0.14004E+03   -0.13513E+03 13440   0.145E+02
DAV:   5    -0.670034005700E+03   -0.14526E+02   -0.14164E+02 13960   0.421E+01
DAV:   6    -0.672090285113E+03   -0.20563E+01   -0.20063E+01 13560   0.136E+01    0.417E+01
DAV:   7    -0.519186928163E+03    0.15290E+03   -0.87603E+01 11336   0.369E+01    0.279E+01
DAV:   8    -0.513340180834E+03    0.58467E+01   -0.16209E+01 14592   0.138E+01    0.252E+01
DAV:   9    -0.510143924152E+03    0.31963E+01   -0.16145E+01 13168   0.128E+01    0.169E+01
DAV:  10    -0.510726769369E+03   -0.58285E+00   -0.48878E+00 13744   0.780E+00    0.700E+00
DAV:  11    -0.510486016397E+03    0.24075E+00   -0.10598E+00 14192   0.454E+00    0.287E+00
DAV:  12    -0.510471675194E+03    0.14341E-01   -0.20312E-01 13584   0.150E+00    0.122E+00
DAV:  13    -0.510463980829E+03    0.76944E-02   -0.25135E-02 14176   0.855E-01    0.686E-01
DAV:  14    -0.510456363661E+03    0.76172E-02   -0.12085E-02 12376   0.569E-01    0.322E-01
DAV:  15    -0.510454004466E+03    0.23592E-02   -0.73042E-03 12872   0.292E-01    0.212E-01
DAV:  16    -0.510452151467E+03    0.18530E-02   -0.38195E-03 13184   0.290E-01    0.128E-01
DAV:  17    -0.510451637035E+03    0.51443E-03   -0.39155E-03 13328   0.192E-01    0.932E-02
DAV:  18    -0.510451641448E+03   -0.44131E-05   -0.15478E-03 12072   0.138E-01    0.883E-02
DAV:  19    -0.510451600784E+03    0.40664E-04   -0.16218E-04 11168   0.489E-02    0.802E-02
DAV:  20    -0.510451598100E+03    0.26846E-05   -0.79501E-05  9680   0.319E-02
   1 F= -.51045160E+03 E0= -.51045160E+03  d E =-.320459E-60  mag=     1.0000

S6, as DFT relaxed it:
P1; a 8.748, b 11.836, c 12.102, α 106.6, β 95.1, γ 99.7
K 0.690 0.763 0.014
K 0.188 0.255 0.013
Na 0.677 0.023 0.394
Na 0.926 0.500 0.987
Ca 0.895 0.751 0.375
Ca 0.458 0.385 0.807
Ca 0.256 0.016 0.609
Ca 0.225 0.632 0.782
Ca 0.296 0.761 0.230
Ca 0.391 0.254 0.377
Ca 0.956 0.880 0.803
Ca 0.754 0.512 0.602
Ca 0.721 0.134 0.788
Ca 0.797 0.265 0.225
Ag 0.174 0.520 0.392
Ag 0.033 0.003 0.233
Ag 0.533 0.511 0.228
Hg 0.425 0.000 0.014
Cl 0.517 0.589 0.746
Cl 0.097 0.993 0.024
Cl 0.927 0.658 0.836
Cl 0.735 0.024 0.178
Cl 0.341 0.752 0.010
Cl 0.209 0.775 0.445
Cl 0.844 0.508 0.311
Cl 0.243 0.852 0.744
Cl 0.983 0.994 0.445
Cl 0.816 0.742 0.584
Cl 0.060 0.498 0.576
Cl 0.985 0.741 0.162
Cl 0.681 0.931 0.855
Cl 0.102 0.260 0.284
Cl 0.014 0.088 0.748
Cl 0.613 0.503 0.021
Cl 0.425 0.164 0.838
Cl 0.226 0.520 0.180
Cl 0.848 0.271 0.010
Cl 0.705 0.271 0.441
Cl 0.352 0.009 0.304
Cl 0.743 0.353 0.744
Cl 0.481 0.497 0.444
Cl 0.315 0.246 0.586
Cl 0.557 0.003 0.582
Cl 0.486 0.259 0.168
Cl 0.179 0.435 0.860
Cl 0.606 0.768 0.288
K has 8 Cl at 3.01–3.45 Å; Na has 6 or 7 Cl at 2.64–3.29 Å; Ca has 6 or 7 Cl at 2.66–2.98 Å; Ag has 6 Cl at 2.58–2.93 Å; Hg has 7 Cl at 2.87–3.35 Å.

The relaxation of S6 on the coarser k-mesh, printed by the script:
step   energy/eV  volume/Å³  force/(eV/Å)  pressure/GPa  cycles
   1  -510.52028   1178.422        0.0998         0.016      22
   2  -510.49759   1155.009        0.1307         0.684      24
   3  -510.53559   1171.516         0.037         0.087      15

VASP's OSZICAR for S6, on the final 4×3×3 k-mesh:
       N       E                     dE             d eps       ncg     rms          rms(c)
DAV:   1     0.699581662064E+04    0.69958E+04   -0.19086E+05 20664   0.171E+03
DAV:   2     0.758495615827E+03   -0.62373E+04   -0.60271E+04 27168   0.776E+02
DAV:   3    -0.512947834920E+03   -0.12714E+04   -0.12241E+04 32626   0.371E+02
DAV:   4    -0.655085228081E+03   -0.14214E+03   -0.13785E+03 31824   0.145E+02
DAV:   5    -0.669108352806E+03   -0.14023E+02   -0.13734E+02 32944   0.418E+01
DAV:   6    -0.670989581112E+03   -0.18812E+01   -0.18448E+01 32376   0.136E+01    0.404E+01
DAV:   7    -0.518851567225E+03    0.15214E+03   -0.79279E+01 26824   0.367E+01    0.276E+01
DAV:   8    -0.512981455359E+03    0.58701E+01   -0.15434E+01 34936   0.136E+01    0.249E+01
DAV:   9    -0.510083052862E+03    0.28984E+01   -0.13964E+01 31312   0.115E+01    0.171E+01
DAV:  10    -0.510634732219E+03   -0.55168E+00   -0.36833E+00 30808   0.771E+00    0.599E+00
DAV:  11    -0.510536464297E+03    0.98268E-01   -0.87817E-01 33440   0.506E+00    0.186E+00
DAV:  12    -0.510542696739E+03   -0.62324E-02   -0.14191E-01 30928   0.138E+00    0.111E+00
DAV:  13    -0.510539282360E+03    0.34144E-02   -0.18380E-02 33160   0.954E-01    0.687E-01
DAV:  14    -0.510537726633E+03    0.15557E-02   -0.15576E-02 28880   0.597E-01    0.290E-01
DAV:  15    -0.510536642597E+03    0.10840E-02   -0.47100E-03 32248   0.452E-01    0.189E-01
DAV:  16    -0.510535868593E+03    0.77400E-03   -0.33129E-03 30072   0.250E-01    0.139E-01
DAV:  17    -0.510535740363E+03    0.12823E-03   -0.22296E-03 30624   0.192E-01    0.101E-01
DAV:  18    -0.510535576195E+03    0.16417E-03   -0.34462E-04 29664   0.879E-02    0.675E-02
DAV:  19    -0.510535464876E+03    0.11132E-03   -0.15149E-04 26528   0.632E-02    0.358E-02
DAV:  20    -0.510535427474E+03    0.37403E-04   -0.27348E-04 26912   0.634E-02    0.313E-02
DAV:  21    -0.510535445077E+03   -0.17603E-04   -0.18053E-04 25304   0.464E-02    0.235E-02
DAV:  22    -0.510535446146E+03   -0.10688E-05   -0.66512E-06 15208   0.145E-02
   1 F= -.51053545E+03 E0= -.51053544E+03  d E =-.119372E-04  mag=     0.9997

S7, as DFT relaxed it:
P1; a 8.731, b 11.906, c 12.128, α 106.3, β 95.3, γ 99.7
K 0.199 0.263 0.013
K 0.938 0.508 0.009
Na 0.654 0.008 0.385
Na 0.439 0.994 0.993
Ca 0.402 0.257 0.380
Ca 0.949 0.874 0.807
Ca 0.036 0.001 0.223
Ca 0.764 0.511 0.608
Ca 0.724 0.129 0.786
Ca 0.893 0.749 0.378
Ca 0.456 0.375 0.799
Ca 0.253 0.009 0.607
Ca 0.235 0.634 0.783
Ca 0.797 0.267 0.229
Ag 0.296 0.755 0.228
Ag 0.187 0.540 0.401
Ag 0.531 0.512 0.237
Hg 0.651 0.732 0.026
Cl 0.012 0.079 0.745
Cl 0.121 0.001 0.017
Cl 0.427 0.157 0.840
Cl 0.735 0.024 0.176
Cl 0.347 0.765 0.012
Cl 0.714 0.269 0.443
Cl 0.847 0.508 0.296
Cl 0.746 0.349 0.745
Cl 0.491 0.495 0.449
Cl 0.311 0.237 0.583
Cl 0.556 0.001 0.582
Cl 0.982 0.761 0.168
Cl 0.184 0.432 0.852
Cl 0.102 0.247 0.286
Cl 0.523 0.582 0.745
Cl 0.584 0.489 0.021
Cl 0.936 0.654 0.832
Cl 0.228 0.516 0.190
Cl 0.848 0.251 0.010
Cl 0.206 0.780 0.445
Cl 0.342 0.013 0.306
Cl 0.242 0.852 0.748
Cl 0.972 0.993 0.440
Cl 0.817 0.739 0.586
Cl 0.070 0.500 0.574
Cl 0.486 0.242 0.165
Cl 0.676 0.931 0.860
Cl 0.604 0.761 0.287
K has 7 or 8 Cl at 3.03–3.54 Å; Na has 6 or 7 Cl at 2.63–3.15 Å; Ca has 6 or 7 Cl at 2.65–2.98 Å; Ag has 5 or 6 Cl at 2.54–3.04 Å; Hg has 4 Cl at 2.74–3.15 Å.

The relaxation of S7 on the coarser k-mesh, printed by the script:
step   energy/eV  volume/Å³  force/(eV/Å)  pressure/GPa  cycles
   1  -510.38978   1186.532        0.1049         0.025      22
   2  -510.36935   1162.958        0.1479         0.657      23
   3  -510.40894   1180.018        0.0371         0.065      15

VASP's OSZICAR for S7, on the final 3×2×2 k-mesh:
       N       E                     dE             d eps       ncg     rms          rms(c)
DAV:   1     0.697257051886E+04    0.69726E+04   -0.19087E+05  8712   0.171E+03
DAV:   2     0.747326046456E+03   -0.62252E+04   -0.60132E+04 11464   0.774E+02
DAV:   3    -0.514332133275E+03   -0.12617E+04   -0.12173E+04 13744   0.370E+02
DAV:   4    -0.654834793462E+03   -0.14050E+03   -0.13527E+03 13440   0.145E+02
DAV:   5    -0.669544449682E+03   -0.14710E+02   -0.14346E+02 13968   0.423E+01
DAV:   6    -0.671618847079E+03   -0.20744E+01   -0.20244E+01 13528   0.136E+01    0.415E+01
DAV:   7    -0.519140432804E+03    0.15248E+03   -0.85252E+01 11256   0.368E+01    0.280E+01
DAV:   8    -0.513228712221E+03    0.59117E+01   -0.16565E+01 14592   0.139E+01    0.251E+01
DAV:   9    -0.510139289217E+03    0.30894E+01   -0.16013E+01 13136   0.127E+01    0.168E+01
DAV:  10    -0.510693527599E+03   -0.55424E+00   -0.46724E+00 13744   0.789E+00    0.652E+00
DAV:  11    -0.510475208890E+03    0.21832E+00   -0.99251E-01 14264   0.422E+00    0.273E+00
DAV:  12    -0.510458053500E+03    0.17155E-01   -0.17127E-01 13464   0.151E+00    0.123E+00
DAV:  13    -0.510449412488E+03    0.86410E-02   -0.25793E-02 14000   0.808E-01    0.628E-01
DAV:  14    -0.510442168828E+03    0.72437E-02   -0.10455E-02 12456   0.523E-01    0.320E-01
DAV:  15    -0.510439317739E+03    0.28511E-02   -0.79718E-03 12872   0.323E-01    0.209E-01
DAV:  16    -0.510437695634E+03    0.16221E-02   -0.48795E-03 13232   0.278E-01    0.125E-01
DAV:  17    -0.510437376871E+03    0.31876E-03   -0.36174E-03 14120   0.188E-01    0.106E-01
DAV:  18    -0.510437290851E+03    0.86020E-04   -0.70150E-04 12536   0.102E-01    0.949E-02
DAV:  19    -0.510437245381E+03    0.45470E-04   -0.81489E-05  9560   0.358E-02    0.786E-02
DAV:  20    -0.510437222512E+03    0.22868E-04   -0.33272E-04 10840   0.544E-02    0.234E-02
DAV:  21    -0.510437225422E+03   -0.29099E-05   -0.88171E-05  9856   0.321E-02
   1 F= -.51043723E+03 E0= -.51043723E+03  d E =-.200810E-32  mag=     1.0000

S8, as DFT relaxed it:
P1; a 8.761, b 11.836, c 12.081, α 106.2, β 95.1, γ 99.8
K 0.689 0.759 0.014
K 0.430 0.007 0.007
Na 0.528 0.507 0.226
Na 0.934 0.500 0.995
Ca 0.895 0.755 0.377
Ca 0.453 0.382 0.814
Ca 0.260 0.015 0.608
Ca 0.222 0.630 0.783
Ca 0.296 0.762 0.230
Ca 0.395 0.253 0.380
Ca 0.956 0.880 0.802
Ca 0.750 0.514 0.606
Ca 0.731 0.135 0.781
Ca 0.802 0.268 0.233
Ag 0.176 0.520 0.392
Ag 0.034 0.002 0.232
Ag 0.678 0.022 0.392
Hg 0.173 0.248 0.017
Cl 0.513 0.586 0.750
Cl 0.085 0.008 0.023
Cl 0.927 0.660 0.839
Cl 0.731 0.025 0.183
Cl 0.339 0.751 0.010
Cl 0.209 0.776 0.446
Cl 0.841 0.511 0.308
Cl 0.244 0.853 0.747
Cl 0.985 0.997 0.445
Cl 0.812 0.744 0.585
Cl 0.056 0.504 0.576
Cl 0.986 0.747 0.164
Cl 0.683 0.934 0.854
Cl 0.104 0.261 0.290
Cl 0.020 0.086 0.743
Cl 0.622 0.501 0.021
Cl 0.435 0.157 0.834
Cl 0.220 0.520 0.180
Cl 0.853 0.265 0.011
Cl 0.709 0.275 0.446
Cl 0.349 0.009 0.296
Cl 0.741 0.355 0.746
Cl 0.479 0.496 0.448
Cl 0.318 0.245 0.589
Cl 0.564 0.002 0.574
Cl 0.491 0.263 0.172
Cl 0.171 0.432 0.858
Cl 0.602 0.758 0.285
K has 8 Cl at 3.01–3.61 Å; Na has 6 or 7 Cl at 2.67–3.18 Å; Ca has 6 or 7 Cl at 2.66–2.98 Å; Ag has 6 Cl at 2.55–2.99 Å; Hg has 7 Cl at 2.84–3.38 Å.

The relaxation of S8 on the coarser k-mesh, printed by the script:
step   energy/eV  volume/Å³  force/(eV/Å)  pressure/GPa  cycles
   1   -510.4252   1179.332        0.1045         0.026      23
   2  -510.40235   1155.901        0.1399          0.67      17
   3  -510.44449    1172.79        0.0308         0.063      14

VASP's OSZICAR for S8, on the final 3×2×2 k-mesh:
       N       E                     dE             d eps       ncg     rms          rms(c)
DAV:   1     0.699057585518E+04    0.69906E+04   -0.19085E+05  8688   0.171E+03
DAV:   2     0.754997218469E+03   -0.62356E+04   -0.60240E+04 11448   0.775E+02
DAV:   3    -0.513687019206E+03   -0.12687E+04   -0.12221E+04 13736   0.371E+02
DAV:   4    -0.655773423205E+03   -0.14209E+03   -0.13743E+03 13432   0.146E+02
DAV:   5    -0.670043945677E+03   -0.14271E+02   -0.13953E+02 13896   0.421E+01
DAV:   6    -0.672024681517E+03   -0.19807E+01   -0.19377E+01 13608   0.137E+01    0.408E+01
DAV:   7    -0.519335084943E+03    0.15269E+03   -0.85010E+01 11296   0.368E+01    0.276E+01
DAV:   8    -0.513455673920E+03    0.58794E+01   -0.15837E+01 14584   0.139E+01    0.249E+01
DAV:   9    -0.510173303887E+03    0.32824E+01   -0.15520E+01 13160   0.128E+01    0.169E+01
DAV:  10    -0.510745778332E+03   -0.57247E+00   -0.50798E+00 13808   0.762E+00    0.711E+00
DAV:  11    -0.510509797063E+03    0.23598E+00   -0.10907E+00 13976   0.471E+00    0.294E+00
DAV:  12    -0.510494559620E+03    0.15237E-01   -0.21748E-01 14048   0.153E+00    0.133E+00
DAV:  13    -0.510486388451E+03    0.81712E-02   -0.24127E-02 13616   0.903E-01    0.733E-01
DAV:  14    -0.510479283434E+03    0.71050E-02   -0.14730E-02 12264   0.577E-01    0.337E-01
DAV:  15    -0.510476709804E+03    0.25736E-02   -0.69975E-03 13136   0.302E-01    0.217E-01
DAV:  16    -0.510474878949E+03    0.18309E-02   -0.36037E-03 13248   0.266E-01    0.133E-01
DAV:  17    -0.510474217198E+03    0.66175E-03   -0.33004E-03 13832   0.187E-01    0.888E-02
DAV:  18    -0.510474204725E+03    0.12473E-04   -0.15142E-03 13144   0.143E-01    0.857E-02
DAV:  19    -0.510474171933E+03    0.32792E-04   -0.18196E-04 11472   0.472E-02    0.796E-02
DAV:  20    -0.510474167925E+03    0.40080E-05   -0.16190E-05  6656   0.315E-02
   1 F= -.51047417E+03 E0= -.51047417E+03  d E =-.275323E-30  mag=     0.9999

S10, as DFT relaxed it:
P1; a 8.769, b 11.932, c 12.232, α 106.0, β 95.3, γ 100.4
K 0.254 0.015 0.591
K 0.753 0.512 0.594
Na 0.779 0.272 0.224
Na 0.301 0.761 0.228
Ca 0.899 0.753 0.375
Ca 0.157 0.512 0.381
Ca 0.463 0.381 0.814
Ca 0.947 0.500 0.989
Ca 0.241 0.642 0.792
Ca 0.381 0.244 0.371
Ca 0.661 0.015 0.379
Ca 0.961 0.886 0.811
Ca 0.430 0.008 0.989
Ca 0.746 0.141 0.791
Ag 0.158 0.251 0.077
Ag 0.524 0.506 0.218
Ag 0.920 0.924 0.154
Hg 0.674 0.747 0.006
Cl 0.530 0.600 0.773
Cl 0.634 0.505 0.029
Cl 0.457 0.167 0.856
Cl 0.211 0.509 0.160
Cl 0.876 0.276 0.017
Cl 0.206 0.751 0.434
Cl 0.351 0.005 0.312
Cl 0.260 0.865 0.771
Cl 0.964 0.990 0.393
Cl 0.847 0.773 0.590
Cl 0.098 0.507 0.587
Cl 0.451 0.242 0.150
Cl 0.190 0.445 0.869
Cl 0.607 0.765 0.287
Cl 0.030 0.098 0.769
Cl 0.117 0.006 0.031
Cl 0.954 0.668 0.857
Cl 0.689 0.033 0.159
Cl 0.366 0.780 0.017
Cl 0.692 0.254 0.428
Cl 0.846 0.511 0.316
Cl 0.764 0.365 0.772
Cl 0.459 0.490 0.417
Cl 0.349 0.275 0.592
Cl 0.602 0.008 0.584
Cl 0.990 0.723 0.158
Cl 0.682 0.943 0.866
Cl 0.087 0.266 0.298
K has 8 Cl at 3.04–3.57 Å; Na has 6 Cl at 2.69–2.86 Å; Ca has 6 or 7 Cl at 2.63–2.94 Å; Ag has 4 to 6 Cl at 2.58–2.95 Å; Hg has 6 Cl at 2.80–3.31 Å.

The relaxation of S10 on the coarser k-mesh, printed by the script:
step   energy/eV  volume/Å³  force/(eV/Å)  pressure/GPa  cycles
   1  -510.39409   1203.225        0.1724         0.047      24
   2  -510.37602   1179.312        0.2008         0.567      24
   3  -510.41319   1196.126        0.0393         0.049      15

VASP's OSZICAR for S10, on the final 3×2×2 k-mesh:
       N       E                     dE             d eps       ncg     rms          rms(c)
DAV:   1     0.693624377692E+04    0.69362E+04   -0.19070E+05  8760   0.170E+03
DAV:   2     0.742782505536E+03   -0.61935E+04   -0.59822E+04 11496   0.772E+02
DAV:   3    -0.517041195544E+03   -0.12598E+04   -0.12168E+04 13772   0.369E+02
DAV:   4    -0.655860994761E+03   -0.13882E+03   -0.13360E+03 13432   0.145E+02
DAV:   5    -0.670418077449E+03   -0.14557E+02   -0.14146E+02 13864   0.419E+01
DAV:   6    -0.672599170197E+03   -0.21811E+01   -0.21202E+01 13576   0.137E+01    0.423E+01
DAV:   7    -0.519767249408E+03    0.15283E+03   -0.84635E+01 11592   0.375E+01    0.280E+01
DAV:   8    -0.513486922738E+03    0.62803E+01   -0.17914E+01 14648   0.144E+01    0.250E+01
DAV:   9    -0.510292534976E+03    0.31944E+01   -0.15811E+01 13184   0.123E+01    0.166E+01
DAV:  10    -0.510735215450E+03   -0.44268E+00   -0.45337E+00 13664   0.763E+00    0.653E+00
DAV:  11    -0.510520292173E+03    0.21492E+00   -0.11710E+00 14080   0.460E+00    0.269E+00
DAV:  12    -0.510494319739E+03    0.25972E-01   -0.16148E-01 13488   0.151E+00    0.140E+00
DAV:  13    -0.510475808941E+03    0.18511E-01   -0.28636E-02 14168   0.908E-01    0.785E-01
DAV:  14    -0.510454198285E+03    0.21611E-01   -0.29968E-02 12416   0.101E+00    0.408E-01
DAV:  15    -0.510453313107E+03    0.88518E-03   -0.18389E-02 12784   0.390E-01    0.269E-01
DAV:  16    -0.510449797392E+03    0.35157E-02   -0.55164E-03 12312   0.336E-01    0.205E-01
DAV:  17    -0.510449284824E+03    0.51257E-03   -0.10430E-02 12712   0.266E-01    0.144E-01
DAV:  18    -0.510449393357E+03   -0.10853E-03   -0.38235E-03 12368   0.242E-01    0.121E-01
DAV:  19    -0.510449267993E+03    0.12536E-03   -0.58590E-04 12632   0.997E-02    0.935E-02
DAV:  20    -0.510449335555E+03   -0.67562E-04   -0.15830E-04 11064   0.392E-02    0.541E-02
DAV:  21    -0.510449370074E+03   -0.34519E-04   -0.15300E-04 11272   0.439E-02    0.289E-02
DAV:  22    -0.510449384671E+03   -0.14597E-04   -0.32712E-05  7688   0.304E-02    0.212E-02
DAV:  23    -0.510449391387E+03   -0.67152E-05   -0.13227E-05  6488   0.228E-02
   1 F= -.51044939E+03 E0= -.51044939E+03  d E =-.112172E-12  mag=     1.0001

S1140, as DFT relaxed it:
Cm; a 13.611, b 18.670, c 11.596, α 90.0, β 125.9, γ 90.0
K 4b 0.468 0.273 0.507
Na 2a 0.780 0.000 0.028
Na 2a 0.522 0.000 0.659
Ca 4b 0.386 0.847 0.750
Ca 4b 0.263 0.739 0.008
Ca 4b 0.652 0.654 0.286
Ca 4b 0.417 0.387 0.826
Ca 4b 0.596 0.111 0.251
Ag 2a 0.272 0.000 0.908
Ag 2a 0.126 0.000 0.502
Ag 2a 0.274 0.000 0.166
Hg 2a 0.923 0.000 0.492
Cl 4b 0.389 0.872 0.513
Cl 4b 0.141 0.131 0.519
Cl 2a 0.359 0.000 0.740
Cl 2a 0.155 0.000 0.293
Cl 4b 0.498 0.231 0.275
Cl 4b 0.759 0.226 0.761
Cl 2a 0.505 0.000 0.319
Cl 4b 0.379 0.875 0.980
Cl 4b 0.718 0.214 0.215
Cl 4b 0.524 0.726 0.796
Cl 4b 0.619 0.109 0.900
Cl 2a 0.698 0.000 0.202
Cl 4b 0.801 0.111 0.526
Cl 2a 0.045 0.000 0.805
Cl 2a 0.766 0.000 0.770
Cl 4b 0.420 0.379 0.070
Cl 4b 0.183 0.124 0.078
K has 7 Cl at 2.89–3.38 Å; Na has 6 Cl at 2.71–3.06 Å; Ca has 6 to 8 Cl at 2.69–3.11 Å; Ag has 4 Cl at 2.46–2.82 Å; Hg has 4 Cl at 2.81–2.97 Å.

The relaxation of S1140 on the coarser k-mesh, printed by the script:
step   energy/eV  volume/Å³  force/(eV/Å)  pressure/GPa  cycles
   1  -509.85315   1198.025        0.1438         0.077      22
   2  -509.82052    1174.22        0.1885         0.754      18
   3  -509.88286   1195.644        0.1002         0.057      14
   4  -509.88457   1192.152        0.0509         0.092      13
   5  -509.88763   1193.165        0.0106         0.084      13

VASP's OSZICAR for S1140, on the final 3×3×3 k-mesh:
       N       E                     dE             d eps       ncg     rms          rms(c)
DAV:   1     0.694765451165E+04    0.69477E+04   -0.19107E+05 10872   0.171E+03
DAV:   2     0.744814153743E+03   -0.62028E+04   -0.59923E+04 14320   0.774E+02
DAV:   3    -0.518379334696E+03   -0.12632E+04   -0.12195E+04 17176   0.369E+02
DAV:   4    -0.657716641709E+03   -0.13934E+03   -0.13455E+03 16816   0.145E+02
DAV:   5    -0.671907253462E+03   -0.14191E+02   -0.13834E+02 17368   0.414E+01
DAV:   6    -0.673985890654E+03   -0.20786E+01   -0.20297E+01 17072   0.136E+01    0.416E+01
DAV:   7    -0.519630939756E+03    0.15435E+03   -0.92659E+01 14312   0.383E+01    0.270E+01
DAV:   8    -0.513123142336E+03    0.65078E+01   -0.17819E+01 18392   0.151E+01    0.239E+01
DAV:   9    -0.509708163769E+03    0.34150E+01   -0.12049E+01 16640   0.112E+01    0.171E+01
DAV:  10    -0.510140482690E+03   -0.43232E+00   -0.63150E+00 17256   0.746E+00    0.827E+00
DAV:  11    -0.509888038977E+03    0.25244E+00   -0.19292E+00 15840   0.662E+00    0.260E+00
DAV:  12    -0.509899046234E+03   -0.11007E-01   -0.25594E-01 16448   0.193E+00    0.154E+00
DAV:  13    -0.509893308026E+03    0.57382E-02   -0.32464E-02 17880   0.106E+00    0.968E-01
DAV:  14    -0.509889727396E+03    0.35806E-02   -0.16979E-02 16504   0.568E-01    0.344E-01
DAV:  15    -0.509888730287E+03    0.99711E-03   -0.38327E-03 17088   0.339E-01    0.223E-01
DAV:  16    -0.509887679532E+03    0.10508E-02   -0.40813E-03 15552   0.249E-01    0.161E-01
DAV:  17    -0.509887872937E+03   -0.19340E-03   -0.42100E-03 16376   0.183E-01    0.995E-02
DAV:  18    -0.509887860964E+03    0.11973E-04   -0.46423E-04 14968   0.838E-02    0.751E-02
DAV:  19    -0.509887860379E+03    0.58537E-06   -0.71789E-05 11864   0.389E-02
   1 F= -.50988786E+03 E0= -.50988786E+03  d E =-.623269E-21  mag=     1.0006

KCa2Cl5, as DFT relaxed it:
P21/c; a 8.476, b 7.584, c 12.051, α 90.0, β 90.3, γ 90.0
K 4e 0.508 0.448 0.833
Ca 4e 0.001 0.476 0.822
Ca 4e 0.249 0.066 0.006
Cl 4e 0.962 0.340 0.599
Cl 4e 0.212 0.455 0.002
Cl 4e 0.535 0.325 0.581
Cl 4e 0.228 0.187 0.785
Cl 4e 0.784 0.165 0.816
K has 9 Cl at 3.07–3.64 Å; Ca has 7 or 8 Cl at 2.71–2.99 Å.

The relaxation of KCa2Cl5 on the coarser k-mesh, printed by the script:
step   energy/eV  volume/Å³  force/(eV/Å)  pressure/GPa  cycles
   1  -326.84747     798.56        0.0332         -0.83       8
   2  -326.91114    782.692         0.037         -0.22      10
   3  -326.92038    774.643         0.019         0.096      10

VASP's OSZICAR for KCa2Cl5, on the final 3×3×2 k-mesh:
       N       E                     dE             d eps       ncg     rms          rms(c)
DAV:   1    -0.326921367668E+03   -0.32692E+03   -0.63860E+00  3232   0.102E+01    0.360E+00
DAV:   2    -0.326943047666E+03   -0.21680E-01   -0.57046E-01  4728   0.386E+00    0.270E+00
DAV:   3    -0.326934133135E+03    0.89145E-02   -0.35206E-02  4792   0.892E-01    0.184E+00
DAV:   4    -0.326932790381E+03    0.13428E-02   -0.12165E-02  4776   0.377E-01    0.523E-01
DAV:   5    -0.326932978381E+03   -0.18800E-03   -0.12857E-03  4568   0.157E-01    0.210E-01
DAV:   6    -0.326933011622E+03   -0.33242E-04   -0.13069E-04  3952   0.454E-02    0.629E-02
DAV:   7    -0.326933010531E+03    0.10909E-05   -0.26824E-05  2576   0.306E-02
   1 F= -.32693301E+03 E0= -.32693301E+03  d E =-.795844E-14
